# Phonons of CsGaCl4 in DFT: Cs8Na8LiGaCuAgCl20

Calculated with VASP (r²SCAN+rVV10) and phonopy.

## The displacements

| Run | Atom | Displacement (Å) | Energy above the undisplaced cell (meV) | Restoring force over displacement (eV/Å²) | Electronic steps |
| --- | --- | --- | --- | --- | --- |
| 1 | Cl 1 | −0.0120 −0.0160 0.0000 | 0.30 | 1.524 | 14 |
| 2 | Cl 1 | −0.0120 0.0160 0.0000 | 2.38 | 11.398 | 16 |
| 3 | Cl 1 | −0.0103 0.0000 −0.0171 | 0.97 | 4.268 | 16 |
| 4 | Cl 9 | −0.0120 −0.0160 0.0000 | 0.90 | 4.475 | 18 |
| 5 | Cl 9 | −0.0120 0.0160 0.0000 | 0.86 | 4.517 | 18 |
| 6 | Cl 9 | −0.0103 0.0000 −0.0171 | 1.29 | 6.357 | 16 |
| 7 | Cl 17 | −0.0120 −0.0160 0.0000 | 2.32 | 12.332 | 14 |
| 8 | Cl 17 | −0.0120 0.0160 0.0000 | 0.27 | 1.547 | 14 |
| 9 | Cl 17 | −0.0103 0.0000 −0.0171 | 0.66 | 3.234 | 16 |
| 10 | Cl 25 | −0.0120 −0.0160 0.0000 | 0.46 | 2.736 | 14 |
| 11 | Cl 25 | −0.0120 0.0160 0.0000 | 0.57 | 2.728 | 14 |
| 12 | Cl 25 | −0.0103 0.0000 −0.0171 | 1.36 | 7.957 | 13 |
| 13 | Ga 33 | −0.0120 −0.0160 0.0000 | 3.13 | 15.262 | 14 |
| 14 | Ga 33 | −0.0120 0.0160 0.0000 | 2.87 | 14.641 | 16 |
| 15 | Ga 33 | −0.0103 0.0000 −0.0171 | 2.99 | 16.226 | 16 |
| 16 | Cs 41 | −0.0120 −0.0160 0.0000 | 0.31 | 1.145 | 16 |
| 17 | Cs 41 | −0.0120 0.0160 0.0000 | 0.12 | 1.139 | 16 |
| 18 | Cs 41 | −0.0103 0.0000 −0.0171 | 0.24 | 1.652 | 18 |
| 19 | Cl 1 | 0.0120 0.0160 0.0000 | 0.27 | 1.544 | 14 |
| 20 | Cl 1 | 0.0120 −0.0160 0.0000 | 2.32 | 12.332 | 16 |
| 21 | Cl 1 | 0.0103 0.0000 0.0171 | 0.69 | 4.250 | 14 |
| 22 | Cl 9 | 0.0120 0.0160 0.0000 | 0.86 | 4.511 | 14 |
| 23 | Cl 9 | 0.0120 −0.0160 0.0000 | 0.90 | 4.478 | 14 |
| 24 | Cl 9 | 0.0103 0.0000 0.0171 | 1.26 | 6.590 | 16 |
| 25 | Cl 17 | 0.0120 0.0160 0.0000 | 2.38 | 11.404 | 16 |
| 26 | Cl 17 | 0.0120 −0.0160 0.0000 | 0.30 | 1.522 | 14 |
| 27 | Cl 17 | 0.0103 0.0000 0.0171 | 0.60 | 3.302 | 16 |
| 28 | Cl 25 | 0.0120 0.0160 0.0000 | 0.58 | 2.714 | 14 |
| 29 | Cl 25 | 0.0120 −0.0160 0.0000 | 0.48 | 2.750 | 13 |
| 30 | Cl 25 | 0.0103 0.0000 0.0171 | 1.70 | 7.542 | 16 |
| 31 | Ga 33 | 0.0120 0.0160 0.0000 | 2.76 | 14.430 | 16 |
| 32 | Ga 33 | 0.0120 −0.0160 0.0000 | 3.16 | 15.318 | 16 |
| 33 | Ga 33 | 0.0103 0.0000 0.0171 | 3.42 | 15.789 | 13 |
| 34 | Cs 41 | 0.0120 0.0160 0.0000 | 0.11 | 1.138 | 14 |
| 35 | Cs 41 | 0.0120 −0.0160 0.0000 | 0.30 | 1.145 | 14 |
| 36 | Cs 41 | 0.0103 0.0000 0.0171 | 0.38 | 1.656 | 16 |

## The run that the report quotes

```
DAV:  10    -0.568998655202E+03    0.20283E-03   -0.14321E-06   376   0.636E-03    0.540E-02
DAV:  11    -0.568998659084E+03   -0.38812E-05   -0.88704E-07   376   0.661E-03    0.568E-02
DAV:  12    -0.568998569150E+03    0.89934E-04   -0.60633E-07   376   0.646E-03    0.480E-03
DAV:  13    -0.568998563614E+03    0.55356E-05   -0.43953E-07   376   0.348E-03    0.227E-03
DAV:  14    -0.568998565998E+03   -0.23841E-05   -0.35298E-07   376   0.289E-03    0.432E-03
DAV:  15    -0.568998562695E+03    0.33036E-05   -0.28695E-07   376   0.213E-03    0.309E-03
DAV:  16    -0.568998563678E+03   -0.98365E-06   -0.31392E-07   352   0.157E-03
   1 F= -.56899856E+03 E0= -.56899856E+03  d E =-.921027E-16
```

```
  FREE ENERGIE OF THE ION-ELECTRON SYSTEM (eV)
  ---------------------------------------------------
  free  energy   TOTEN  =      -568.99856368 eV

  energy  without entropy=     -568.99856368  energy(sigma->0) =     -568.99856368
 POSITION                                       TOTAL-FORCE (eV/Angst)
 -----------------------------------------------------------------------------------
     -3.50669      0.77439     -0.98534         0.007909     -0.004111      0.004805
    -10.51725      0.77439     -0.98534        -0.072189      0.049563     -0.012073
    -10.51445     -3.87507     -4.82020        -0.003303     -0.001047     -0.005049
    -10.51445      5.42385     -4.82020        -0.007190     -0.004235     -0.004902
    -14.02253      3.87507    -10.62573         0.006228      0.004664     -0.006312
    -14.02253     -5.42385    -10.62573         0.006541      0.001448     -0.006419
    -14.01973     -0.77439     -6.79087        -0.004979      0.003448      0.007649
     -7.00916     -0.77439     -6.79087        -0.006308      0.003361      0.006362
     -8.76326     -1.86779     -2.54516        -0.006380     -0.080980     -0.114773
     -8.76326      7.43113     -2.54516         0.000629      0.002084      0.002461
     -5.25788      2.78167     -3.26038         0.000483      0.003939     -0.004969
    -12.26844      2.78167     -3.26038        -0.000230      0.001098     -0.001862
    -12.26854     -2.78167     -9.06591         0.001883     -0.004310     -0.003371
    -12.26854      6.51725     -9.06591        -0.001971     -0.002900     -0.003535
    -15.77372      1.86779     -8.35069        -0.000240     -0.001455      0.005413
     -8.76316      1.86779     -8.35069         0.000310     -0.003454      0.004578
    -14.02211      0.77652     -0.98764        -0.003359     -0.002269      0.004062
     -7.01154      0.77652     -0.98764        -0.064090     -0.041190     -0.003205
     -7.00959      5.42598     -4.81790         0.006554     -0.003060     -0.004452
     -7.00959     -3.87294     -4.81790         0.003287     -0.001788     -0.003753
    -10.51682     -5.42598    -10.62343        -0.004480      0.000902     -0.006021
    -10.51682      3.87294    -10.62343        -0.006624      0.002788     -0.006095
    -10.51487     -0.77652     -6.79317         0.006193      0.003144      0.006407
    -17.52544     -0.77652     -6.79317         0.004994      0.003594      0.006382
     -8.76033     -1.55165    -10.52484        -0.000222     -0.002505     -0.012921
    -15.77090     -1.55165    -10.52484        -0.008140      0.063626     -0.147864
    -12.27136     -6.20111     -6.89176         0.001030     -0.002136      0.012792
    -12.27136      3.09780     -6.89176         0.000363     -0.001764      0.014559
    -12.26562     -3.09780     -1.08623        -0.000325      0.005152      0.007770
     -5.25505     -3.09780     -1.08623         0.000041      0.001328      0.010179
     -8.76608     -7.74726     -4.71931         0.001022      0.003546     -0.010126
     -8.76608      1.55165     -4.71931         0.000386      0.002230     -0.008903
     -8.77394     -0.52393     -0.84734         0.153832      0.014663      0.272385
     -1.75303     -0.52393     -0.83021        -0.004504      0.005131     -0.014580
    -12.26810     -5.17339     -4.97532        -0.002775      0.001946      0.016056
    -12.26810      4.12553     -4.97532         0.003896      0.005341      0.012020
    -12.26888     -4.12553    -10.78085         0.001074     -0.001709      0.017351
    -12.26888      5.17339    -10.78085         0.007320     -0.007783      0.021133
    -15.77338      0.52393     -6.63575        -0.005839     -0.007231     -0.021265
     -8.76281      0.52393     -6.63575        -0.005819     -0.006607     -0.021303
     -8.76567     -5.42257     -2.08365         0.000019      0.001467     -0.002156
     -8.76567      3.87635     -2.08365         0.003339      0.006796     -0.003751
    -12.26603     -0.77311     -3.72188        -0.007120      0.004844     -0.000386
     -5.25546     -0.77311     -3.72188         0.002400      0.007678      0.005665
    -12.27095     -8.52581     -9.52741         0.002216     -0.007449      0.007215
    -12.27095      0.77311     -9.52741        -0.004428     -0.007819      0.000722
     -8.76075     -3.87635     -7.88919        -0.000660     -0.006471     -0.006117
    -15.77131     -3.87635     -7.88919        -0.000774     -0.001503     -0.009803
 -----------------------------------------------------------------------------------
    total drift:                                0.002751      0.006873      0.007451
```

## Frequencies at the wave vectors that the supercell holds, in THz

(0.500, 0.500, 0.500): 0.50 0.50 0.50 0.50 0.89 0.89 0.89 0.89 1.21 1.21 1.21 1.21 1.32 1.32 1.32 1.32 1.44 1.44 1.44 1.44 1.72 1.72 1.72 1.72 2.04 2.04 2.04 2.04 2.34 2.34 2.34 2.34 2.58 2.58 2.58 2.58 3.43 3.43 3.43 3.43 3.78 3.78 3.78 3.78 4.33 4.33 4.33 4.33 4.51 4.51 4.51 4.51 4.79 4.79 4.79 4.79 10.36 10.36 10.36 10.36 11.00 11.00 11.00 11.00 11.36 11.36 11.36 11.36 11.73 11.73 11.73 11.73

Further known sources of error: the phonons' missing dipole–dipole term; the cutoff or the Fourier grid.
